# A swap for F2-1: Si3Sn2Se9O

Its self-consistent runs, the preliminary ones and those for corrections included. Energies and band edges depend on the cutoff and k-points, and different programs and functionals share no zero. A gap that is reported also takes in k-points off these meshes
| Program | Functional | Cutoff (eV) | Cell | Å³/atom | k-points | Energy (eV) | Band edges on its mesh (eV) | Pressure (GPa) | Largest force (eV/Å) |
| --- | --- | --- | --- | --- | --- | --- | --- | --- | --- |
| Our DFT code | r2scan+rvv10 | 500 | Sn8Si12O4Se36 | 26.833 | 4 | −255425.21314 | 5.1841 7.0201 | −0.111 | 0.0566 |
| Our DFT code | r2scan+rvv10 | 500 | Sn8Si12O4Se36 | 26.769 | 4 | −255425.21688 | 5.2147 7.0594 | 0.000 | 0.0018 |
| Our DFT code | r2scan+rvv10 | 500 | Sn8Si12O4Se36 | 26.769 | 11 | −255425.21908 | 5.2147 6.9900 | 0.000 | 0.0024 |
| Our DFT code | r2scan+rvv10 | 500 | Sn16Si24O8Se72 | 26.769 | 2 | −510850.03007 | 5.2258 7.0035 | 0.019 | 0.0104 |
| Our DFT code | r2scan+rvv10 (spin) | 500 | Sn16Si24O8Se72 | 26.769 | 2 | −510850.03007 | 5.2258 7.0035 | 0.020 | 0.0104 |
| Our DFT code | r2scan+rvv10 (spin) | 500 | Sn16Si24O8Se72 | 26.769 | 2 | −510850.03007 | 5.2258 7.0035 | 0.019 | 0.0104 |
| Our DFT code | r2scan+rvv10 | 500 | Sn16Si24O8Se72 | 26.769 | 2 | −510850.27280 | 5.2323 6.9903 | 0.031 | 0.0166 |
| Our DFT code | r2scan+rvv10 (spin) | 500 | Sn16Si24O8Se72 | 26.769 | 2 | −510850.27280 | 5.2323 6.9903 | 0.031 | 0.0166 |
| Our DFT code | r2scan+rvv10 | 500 | Sn16Si24O8Se72 | 26.769 | 2 | −510850.26310 | 5.2319 6.9918 | 0.034 | 0.0220 |
| Our DFT code | r2scan+rvv10 (spin) | 500 | Sn16Si24O8Se72 | 26.769 | 2 | −510850.26310 | 5.2319 6.9918 | 0.034 | 0.0220 |
| Our DFT code | r2scan+rvv10 | 500 | Sn8Si12O4Se36 | 26.769 | 10 | −255425.21788 | 5.2147 6.9899 | 0.000 | 0.0022 |
| Our DFT code | r2scan+rvv10 | 500 | Sn8Si12O4Se36 | 26.769 | 4 | −255425.21688 | 5.2147 7.0594 |  |  |
| Our DFT code | r2scan+rvv10 | 500 | Sn8Si12O4Se36 | 26.769 | 3 | −255425.18054 | 5.2151 6.9903 | 0.003 | 0.0106 |
| Our DFT code | r2scan+rvv10 | 500 | Sn16Si24O8Se72 | 26.769 | 6 | −510850.34436 | 5.2319 6.9900 | 0.029 | 0.0187 |
| Our DFT code | r2scan+rvv10 | 500 | Sn16Si24O8Se72 | 26.769 | 6 | −510850.33425 | 5.2315 6.9915 | 0.032 | 0.0244 |
| Our DFT code | r2scan+rvv10 | 500 | Sn16Si24O8Se72 | 26.769 | 2 | −510850.36132 | 5.2146 6.9937 | 0.023 | 0.0080 |
